# More states and competing phases in DFT: LuTiFeIrPt

DFT here is VASP in r²SCAN+rVV10.

Lu2IrPt, as DFT relaxed it:
P4/mmm; a 3.310, b 3.310, c 6.941, α 90.0, β 90.0, γ 90.0
Lu 2h 0.500 0.500 0.756
Ir 1a 0.000 0.000 0.000
Pt 1b 0.000 0.000 0.500
Lu has 14 neighbours at 2.89–3.55 Å; Ir has 8 neighbours at 2.89 Å; Pt has 8 neighbours at 2.94 Å.

The relaxation of Lu2IrPt on the coarser k-mesh, printed by the script:
step   energy/eV  volume/Å³  force/(eV/Å)  pressure/GPa  cycles
   1  -182.96612      76.08        0.0638         -0.13      14
   2  -182.96604     76.009        0.0066         0.017      19
   3  -182.96649     76.019        0.0023         0.027      19
   4  -182.93679     76.019        0.1796        -0.029      13
   5  -182.94044     76.016        0.0553          0.04      17
   6   -182.9407     76.029        0.0005        -0.046      20

VASP's OSZICAR for Lu2IrPt, on the final 10×10×5 k-mesh:
       N       E                     dE             d eps       ncg     rms          rms(c)
DAV:   1    -0.183443371964E+03   -0.18344E+03   -0.32247E+00  9368   0.101E+01    0.985E+00
DAV:   2    -0.183361055087E+03    0.82317E-01   -0.50770E+00 10368   0.186E+01    0.831E+00
DAV:   3    -0.182925523682E+03    0.43553E+00   -0.14762E+00 10096   0.803E+00    0.267E+00
DAV:   4    -0.182956745115E+03   -0.31221E-01   -0.16075E-01 10160   0.281E+00    0.418E+00
DAV:   5    -0.182955388529E+03    0.13566E-02   -0.14988E-02  8528   0.633E-01    0.383E+00
DAV:   6    -0.182949145972E+03    0.62426E-02   -0.43640E-02 10736   0.228E+00    0.136E+00
DAV:   7    -0.182949177583E+03   -0.31611E-04   -0.87095E-03  9904   0.109E+00    0.528E-01
DAV:   8    -0.182947931311E+03    0.12463E-02   -0.25271E-03  9768   0.346E-01    0.585E-01
DAV:   9    -0.182947538970E+03    0.39234E-03   -0.67180E-04 10168   0.258E-01    0.290E-01
DAV:  10    -0.182947608018E+03   -0.69048E-04   -0.17371E-04 10088   0.953E-02    0.144E-01
DAV:  11    -0.182947574160E+03    0.33857E-04   -0.33787E-05 10096   0.677E-02    0.500E-02
DAV:  12    -0.182947512894E+03    0.61267E-04   -0.76548E-05 10304   0.904E-02    0.160E-02
DAV:  13    -0.182947514631E+03   -0.17372E-05   -0.14010E-05  8968   0.398E-02    0.337E-02
DAV:  14    -0.182947511341E+03    0.32895E-05   -0.15902E-06  5112   0.177E-02    0.308E-03
DAV:  15    -0.182947510695E+03    0.64660E-06   -0.42483E-07  4120   0.108E-02
   1 F= -.18294751E+03 E0= -.18294071E+03  d E =-.136057E-01

Ti2FeIr, as DFT relaxed it:
Fm-3m; a 6.087, b 6.087, c 6.087, α 90.0, β 90.0, γ 90.0
Ti 8c 0.250 0.750 0.750
Fe 4b 0.500 0.000 0.000
Ir 4a 0.000 0.000 0.000
Ti has 14 neighbours at 2.64–3.04 Å; Fe has 8 neighbours at 2.64 Å; Ir has 8 neighbours at 2.64 Å.

The relaxation of Ti2FeIr on the coarser k-mesh, printed by the script:
step   energy/eV  volume/Å³  force/(eV/Å)  pressure/GPa  cycles
   1  -100.33315     56.562             0        -0.193      22
   2  -100.33307       56.5             0         0.172      14
   3  -100.34321       56.5             0        -0.403      22
   4  -100.34254     56.372             0         0.151      13

VASP's OSZICAR for Ti2FeIr, on the final 10×10×10 k-mesh:
       N       E                     dE             d eps       ncg     rms          rms(c)
DAV:   1     0.605866623612E+03    0.60587E+03   -0.37768E+04 14128   0.265E+03
DAV:   2    -0.999877138607E+02   -0.70585E+03   -0.66691E+03 16320   0.941E+02
DAV:   3    -0.137082548415E+03   -0.37095E+02   -0.36680E+02 15376   0.203E+02
DAV:   4    -0.137749546683E+03   -0.66700E+00   -0.66461E+00 12400   0.190E+01
DAV:   5    -0.137796827387E+03   -0.47281E-01   -0.47275E-01 14912   0.645E+00
DAV:   6    -0.137797587626E+03   -0.76024E-03   -0.76021E-03 12208   0.622E-01    0.897E+01
DAV:   7    -0.103466481898E+03    0.34331E+02   -0.36245E+01 12384   0.146E+02    0.641E+01
DAV:   8    -0.101601726483E+03    0.18648E+01   -0.37998E+01 15344   0.123E+02    0.505E+01
DAV:   9    -0.100039405862E+03    0.15623E+01   -0.81133E+00 14048   0.513E+01    0.182E+01
DAV:  10    -0.100362323190E+03   -0.32292E+00   -0.14091E+00 15184   0.124E+01    0.755E+00
DAV:  11    -0.100399689262E+03   -0.37366E-01   -0.10447E-01 14784   0.397E+00    0.443E+00
DAV:  12    -0.100330488344E+03    0.69201E-01   -0.57235E-01 14160   0.121E+01    0.226E+00
DAV:  13    -0.100337506801E+03   -0.70185E-02   -0.51848E-02 13664   0.286E+00    0.824E-01
DAV:  14    -0.100341035659E+03   -0.35289E-02   -0.64746E-03 14816   0.103E+00    0.619E-01
DAV:  15    -0.100344963656E+03   -0.39280E-02   -0.17079E-02 14272   0.184E+00    0.333E-01
DAV:  16    -0.100345827508E+03   -0.86385E-03   -0.64563E-03 14000   0.110E+00    0.201E-01
DAV:  17    -0.100345966421E+03   -0.13891E-03   -0.76572E-04 15808   0.384E-01    0.125E-01
DAV:  18    -0.100346029838E+03   -0.63417E-04   -0.91207E-05 14544   0.154E-01    0.590E-02
DAV:  19    -0.100346029694E+03    0.14414E-06   -0.75750E-05 15056   0.932E-02    0.394E-02
DAV:  20    -0.100346036839E+03   -0.71452E-05   -0.22465E-04 14144   0.182E-01    0.909E-03
DAV:  21    -0.100346039659E+03   -0.28200E-05   -0.43783E-06 10704   0.210E-02    0.689E-03
DAV:  22    -0.100346039623E+03    0.36523E-07   -0.94240E-07  6928   0.175E-02
   1 F= -.10034604E+03 E0= -.10034174E+03  d E =-.860061E-02  mag=     0.8571

Fe8Pt, as DFT relaxed it:
I4/mmm; a 8.676, b 8.676, c 2.897, α 90.0, β 90.0, γ 90.0
Fe 8i 0.000 0.336 0.000
Fe 8h 0.328 0.328 0.000
Pt 2a 0.000 0.000 0.000
Fe has 10 or 14 neighbours at 2.41–2.91 Å; Pt has 14 neighbours at 2.56–2.91 Å.

The relaxation of Fe8Pt on the coarser k-mesh, printed by the script:
step   energy/eV  volume/Å³  force/(eV/Å)  pressure/GPa  cycles
   1  -173.90839    110.436        0.0302        -2.405      27
   2  -173.92044    108.722        0.0071         0.562      27
   3  -173.92154    109.037        0.0056         0.128      19

VASP's OSZICAR for Fe8Pt, on the final 12×6×6 k-mesh:
       N       E                     dE             d eps       ncg     rms          rms(c)
DAV:   1     0.573503426859E+04    0.57350E+04   -0.56061E+04 40300   0.524E+03
DAV:   2     0.160219027320E+04   -0.41328E+04   -0.39498E+04 41940   0.166E+03
DAV:   3     0.137538752429E+03   -0.14647E+04   -0.14019E+04 61480   0.155E+03
DAV:   4    -0.132646646626E+03   -0.27019E+03   -0.24334E+03 61440   0.890E+02
DAV:   5    -0.216552103672E+03   -0.83905E+02   -0.73081E+02 65664   0.549E+02
DAV:   6    -0.237576792267E+03   -0.21025E+02   -0.19611E+02 67504   0.284E+02    0.118E+02
DAV:   7    -0.167574363786E+03    0.70002E+02   -0.15881E+02 64984   0.313E+02    0.640E+01
DAV:   8    -0.174448280487E+03   -0.68739E+01   -0.43648E+01 68176   0.162E+02    0.463E+01
DAV:   9    -0.173546557974E+03    0.90172E+00   -0.11043E+01 68288   0.115E+02    0.310E+01
DAV:  10    -0.173967402779E+03   -0.42084E+00   -0.45598E+00 68080   0.360E+01    0.926E+00
DAV:  11    -0.173864713917E+03    0.10269E+00   -0.99334E-01 62896   0.299E+01    0.416E+00
DAV:  12    -0.173939359143E+03   -0.74645E-01   -0.63500E-01 64904   0.190E+01    0.332E+00
DAV:  13    -0.173957422859E+03   -0.18064E-01   -0.76720E-02 67968   0.636E+00    0.173E+00
DAV:  14    -0.173955451458E+03    0.19714E-02   -0.17717E-02 67632   0.246E+00    0.149E+00
DAV:  15    -0.173955479164E+03   -0.27707E-04   -0.86048E-03 66400   0.179E+00    0.926E-01
DAV:  16    -0.173955975791E+03   -0.49663E-03   -0.18004E-03 65736   0.883E-01    0.613E-01
DAV:  17    -0.173956186342E+03   -0.21055E-03   -0.21763E-03 67104   0.101E+00    0.219E-01
DAV:  18    -0.173956257590E+03   -0.71248E-04   -0.27836E-04 65464   0.386E-01    0.112E-01
DAV:  19    -0.173956281871E+03   -0.24281E-04   -0.15825E-04 56784   0.322E-01    0.751E-02
DAV:  20    -0.173956331773E+03   -0.49902E-04   -0.25255E-05 40200   0.161E-01    0.334E-02
DAV:  21    -0.173956356455E+03   -0.24682E-04   -0.12380E-05 33072   0.862E-02    0.789E-03
DAV:  22    -0.173956349227E+03    0.72284E-05   -0.22423E-06 24448   0.458E-02    0.657E-03
DAV:  23    -0.173956356409E+03   -0.71821E-05   -0.15356E-06 22840   0.392E-02    0.723E-03
DAV:  24    -0.173956353078E+03    0.33308E-05   -0.10636E-06 22080   0.284E-02    0.554E-03
DAV:  25    -0.173956354782E+03   -0.17044E-05   -0.91445E-07 21600   0.292E-02
   1 F= -.17395635E+03 E0= -.17394581E+03  d E =-.210867E-01  mag=    22.3028

Lu3Pt4, as DFT relaxed it:
R-3; a 12.841, b 12.841, c 5.626, α 90.0, β 90.0, γ 120.0
Lu 18f 0.122 0.624 0.902
Pt 3a 0.000 0.000 0.000
Pt 3b 0.000 0.000 0.500
Pt 18f 0.783 0.731 0.281
Lu has 16 neighbours at 2.80–3.88 Å; Pt has 7 or 8 neighbours at 2.80–3.22 Å, not counting longer bonds.

The relaxation of Lu3Pt4 on the coarser k-mesh, printed by the script:
step   energy/eV  volume/Å³  force/(eV/Å)  pressure/GPa  cycles
   1  -650.71786    269.122        0.1829        -0.997      14
   2  -650.76768    267.946        0.0354         0.465      17
   3  -650.76864    268.582         0.019        -0.298      21
   4    -650.769    268.245        0.0144        -0.268      18
   5  -650.76909    267.799        0.0047        -0.036      23

VASP's OSZICAR for Lu3Pt4, on the final 7×5×5 k-mesh:
       N       E                     dE             d eps       ncg     rms          rms(c)
DAV:   1    -0.650909914748E+03   -0.65091E+03   -0.51771E+00 34160   0.128E+01    0.262E+01
DAV:   2    -0.650734746237E+03    0.17517E+00   -0.12469E+00 35128   0.555E+00    0.852E+00
DAV:   3    -0.650763884808E+03   -0.29139E-01   -0.20009E-01 37648   0.410E+00    0.387E+00
DAV:   4    -0.650767716544E+03   -0.38317E-02   -0.56819E-02 39448   0.140E+00    0.107E+00
DAV:   5    -0.650771940714E+03   -0.42242E-02   -0.15920E-02 37304   0.538E-01    0.727E-01
DAV:   6    -0.650772234594E+03   -0.29388E-03   -0.28395E-03 40176   0.173E-01    0.575E-01
DAV:   7    -0.650772975713E+03   -0.74112E-03   -0.35069E-04 38936   0.370E-01    0.183E-01
DAV:   8    -0.650773187895E+03   -0.21218E-03   -0.23652E-04 37592   0.930E-02    0.829E-02
DAV:   9    -0.650773151683E+03    0.36212E-04   -0.13714E-05 21880   0.798E-02    0.383E-02
DAV:  10    -0.650773218687E+03   -0.67004E-04   -0.58555E-05 27528   0.419E-02    0.256E-02
DAV:  11    -0.650773204817E+03    0.13871E-04   -0.13101E-05 21120   0.148E-02    0.236E-02
DAV:  12    -0.650773201880E+03    0.29369E-05   -0.26491E-06 15360   0.108E-02
   1 F= -.65077320E+03 E0= -.65076063E+03  d E =-.251397E-01

TiFePt2, as DFT relaxed it:
I4/mmm; a 3.867, b 3.867, c 7.652, α 90.0, β 90.0, γ 90.0
Ti 2b 0.500 0.500 0.000
Fe 2a 0.000 0.000 0.000
Pt 4d 0.500 0.000 0.750
Ti has 12 neighbours at 2.72–2.73 Å; Fe has 12 neighbours at 2.72–2.73 Å; Pt has 12 neighbours at 2.72–2.73 Å.

The relaxation of TiFePt2 on the coarser k-mesh, printed by the script:
step   energy/eV  volume/Å³  force/(eV/Å)  pressure/GPa  cycles
   1   -135.3664     57.997             0        -2.991      23
   2  -135.37246     56.777             0         1.728      16
   3  -135.37513     57.219             0         0.071      14

VASP's OSZICAR for TiFePt2, on the final 10×10×9 k-mesh:
       N       E                     dE             d eps       ncg     rms          rms(c)
DAV:   1     0.887368543266E+03    0.88737E+03   -0.43242E+04 89886   0.326E+03
DAV:   2    -0.101073326916E+03   -0.98844E+03   -0.94190E+03 89739   0.125E+03
DAV:   3    -0.175366059593E+03   -0.74293E+02   -0.70192E+02 90220   0.318E+02
DAV:   4    -0.177940382840E+03   -0.25743E+01   -0.25107E+01 82401   0.476E+01
DAV:   5    -0.178051142717E+03   -0.11076E+00   -0.10991E+00 80853   0.962E+00
DAV:   6    -0.178056066546E+03   -0.49238E-02   -0.48942E-02 74225   0.194E+00    0.128E+02
DAV:   7    -0.137171789168E+03    0.40884E+02   -0.26369E+01 68648   0.173E+02    0.808E+01
DAV:   8    -0.139260915678E+03   -0.20891E+01   -0.19554E+01 78080   0.210E+02    0.690E+01
DAV:   9    -0.134570607023E+03    0.46903E+01   -0.99171E+00 81272   0.835E+01    0.287E+01
DAV:  10    -0.134853740355E+03   -0.28313E+00   -0.14343E+00 82375   0.184E+01    0.139E+01
DAV:  11    -0.135181048322E+03   -0.32731E+00   -0.17198E-01 82273   0.115E+01    0.839E+00
DAV:  12    -0.135298692592E+03   -0.11764E+00   -0.81132E-01 81380   0.308E+01    0.559E+00
DAV:  13    -0.135359949996E+03   -0.61257E-01   -0.14185E-01 84677   0.979E+00    0.125E+00
DAV:  14    -0.135363997635E+03   -0.40476E-02   -0.95837E-03 82551   0.155E+00    0.144E+00
DAV:  15    -0.135368918339E+03   -0.49207E-02   -0.63603E-03 80822   0.188E+00    0.827E-01
DAV:  16    -0.135372824815E+03   -0.39065E-02   -0.34139E-03 81640   0.123E+00    0.265E-01
DAV:  17    -0.135373293949E+03   -0.46913E-03   -0.50480E-04 83021   0.388E-01    0.182E-01
DAV:  18    -0.135373515969E+03   -0.22202E-03   -0.56744E-04 78176   0.574E-01    0.690E-02
DAV:  19    -0.135373566571E+03   -0.50602E-04   -0.98861E-05 89110   0.268E-01    0.491E-02
DAV:  20    -0.135373582322E+03   -0.15750E-04   -0.26914E-05 73410   0.802E-02    0.478E-02
DAV:  21    -0.135373586806E+03   -0.44845E-05   -0.12408E-05 66634   0.154E-01    0.131E-02
DAV:  22    -0.135373590491E+03   -0.36851E-05   -0.29549E-06 32704   0.407E-02    0.125E-02
DAV:  23    -0.135373591100E+03   -0.60842E-06   -0.10909E-06 33615   0.215E-02
   1 F= -.13537359E+03 E0= -.13536827E+03  d E =-.106329E-01  mag=     2.6692

TiFe2, as DFT relaxed it:
Fd-3m (origin choice 1); a 6.801, b 6.801, c 6.801, α 90.0, β 90.0, γ 90.0
Ti 8a 0.500 0.000 0.500
Fe 16d 0.375 0.625 0.375
Ti has 16 neighbours at 2.82–2.94 Å; Fe has 12 neighbours at 2.40–2.82 Å.

The relaxation of TiFe2 on the coarser k-mesh, printed by the script:
step  energy/eV  volume/Å³  force/(eV/Å)  pressure/GPa  cycles
   1  -92.13049     79.571             0         -1.77      23
   2  -92.13536     78.794             0        -0.314      16
   3  -92.13574     78.629             0        -0.004      16

VASP's OSZICAR for TiFe2, on the final 9×9×9 k-mesh:
       N       E                     dE             d eps       ncg     rms          rms(c)
DAV:   1     0.327902538074E+04    0.32790E+04   -0.35404E+04  9948   0.435E+03
DAV:   2     0.798427625153E+03   -0.24806E+04   -0.23384E+04 10672   0.155E+03
DAV:   3     0.267392899891E+02   -0.77169E+03   -0.73971E+03 15448   0.128E+03
DAV:   4    -0.101569097320E+03   -0.12831E+03   -0.11712E+03 14000   0.620E+02
DAV:   5    -0.132724675676E+03   -0.31156E+02   -0.27377E+02 16800   0.295E+02
DAV:   6    -0.139329126001E+03   -0.66045E+01   -0.62149E+01 16800   0.144E+02    0.571E+01
DAV:   7    -0.931288899705E+02    0.46200E+02   -0.83964E+01 13976   0.301E+02    0.235E+01
DAV:   8    -0.915558125673E+02    0.15731E+01   -0.20695E+01 16792   0.116E+02    0.249E+01
DAV:   9    -0.916599465368E+02   -0.10413E+00   -0.98377E+00 16744   0.649E+01    0.140E+01
DAV:  10    -0.920597456993E+02   -0.39980E+00   -0.24861E+00 16800   0.379E+01    0.751E+00
DAV:  11    -0.921892277204E+02   -0.12948E+00   -0.90406E-01 16128   0.217E+01    0.270E+00
DAV:  12    -0.921174692644E+02    0.71758E-01   -0.37060E-01 16600   0.139E+01    0.280E+00
DAV:  13    -0.921475617435E+02   -0.30092E-01   -0.17513E-01 15992   0.898E+00    0.171E+00
DAV:  14    -0.921276521693E+02    0.19910E-01   -0.58978E-02 12664   0.726E+00    0.754E-01
DAV:  15    -0.921306896609E+02   -0.30375E-02   -0.21996E-02 16592   0.259E+00    0.824E-01
DAV:  16    -0.921309088747E+02   -0.21921E-03   -0.22839E-03 16656   0.846E-01    0.648E-01
DAV:  17    -0.921312583617E+02   -0.34949E-03   -0.17548E-03 14824   0.911E-01    0.233E-01
DAV:  18    -0.921311067471E+02    0.15161E-03   -0.96661E-04 15504   0.628E-01    0.112E-01
DAV:  19    -0.921310985873E+02    0.81598E-05   -0.22296E-04 16800   0.260E-01    0.619E-02
DAV:  20    -0.921310733650E+02    0.25222E-04   -0.16075E-04 16712   0.241E-01    0.353E-02
DAV:  21    -0.921310861763E+02   -0.12811E-04   -0.33350E-05 13600   0.140E-01    0.722E-03
DAV:  22    -0.921310884085E+02   -0.22323E-05   -0.35915E-06  8400   0.533E-02    0.723E-03
DAV:  23    -0.921310920916E+02   -0.36831E-05   -0.12835E-06  7848   0.399E-02    0.316E-03
DAV:  24    -0.921310896996E+02    0.23920E-05   -0.10728E-06  7568   0.290E-02    0.324E-03
DAV:  25    -0.921310912325E+02   -0.15329E-05   -0.60707E-07  7296   0.293E-02
   1 F= -.92131091E+02 E0= -.92119460E+02  d E =-.232619E-01  mag=     6.7786

LuIr2, as DFT relaxed it:
P63/mmc; a 5.267, b 5.267, c 8.563, α 90.0, β 90.0, γ 120.0
Lu 4f 0.667 0.333 0.067
Ir 2a 0.000 0.000 0.000
Ir 6h 0.170 0.341 0.250
Lu has 16 neighbours at 3.06–3.25 Å; Ir has 12 neighbours at 2.57–3.10 Å.

The relaxation of LuIr2 on the coarser k-mesh, printed by the script:
step   energy/eV  volume/Å³  force/(eV/Å)  pressure/GPa  cycles
   1  -580.79815    206.083        0.1613        -0.325      24
   2  -580.80223    205.765        0.0065         0.054      17

VASP's OSZICAR for LuIr2, on the final 7×7×4 k-mesh:
       N       E                     dE             d eps       ncg     rms          rms(c)
DAV:   1    -0.581395177385E+03   -0.58140E+03   -0.53521E+00 10368   0.212E+01    0.613E+00
DAV:   2    -0.580857097193E+03    0.53808E+00   -0.36401E+00  9776   0.269E+01    0.487E+00
DAV:   3    -0.580791743720E+03    0.65353E-01   -0.76915E-01  9248   0.770E+00    0.562E+00
DAV:   4    -0.580822822559E+03   -0.31079E-01   -0.19812E-01  7872   0.127E+00    0.732E+00
DAV:   5    -0.580827777886E+03   -0.49553E-02   -0.33559E-02  7776   0.653E-01    0.590E+00
DAV:   6    -0.580816649158E+03    0.11129E-01   -0.19314E-02  8624   0.744E-01    0.359E+00
DAV:   7    -0.580817444879E+03   -0.79572E-03   -0.35056E-03  8456   0.201E-01    0.337E+00
DAV:   8    -0.580816458282E+03    0.98660E-03   -0.33644E-04  9536   0.167E-01    0.286E+00
DAV:   9    -0.580809318764E+03    0.71395E-02   -0.86252E-03  9272   0.885E-01    0.130E+00
DAV:  10    -0.580809655488E+03   -0.33672E-03   -0.20365E-03  7688   0.131E-01    0.140E+00
DAV:  11    -0.580809585836E+03    0.69651E-04   -0.12610E-04  9936   0.459E-02    0.119E+00
DAV:  12    -0.580809398497E+03    0.18734E-03   -0.11479E-04  8312   0.580E-02    0.116E+00
DAV:  13    -0.580808968376E+03    0.43012E-03   -0.10014E-03  8688   0.177E-01    0.767E-01
DAV:  14    -0.580808925568E+03    0.42808E-04   -0.30830E-04  9064   0.738E-02    0.513E-01
DAV:  15    -0.580808904723E+03    0.20845E-04   -0.19707E-05  6464   0.432E-02    0.360E-01
DAV:  16    -0.580808888502E+03    0.16221E-04   -0.11814E-05  4904   0.211E-02    0.361E-01
DAV:  17    -0.580808912367E+03   -0.23866E-04   -0.10347E-04  7424   0.730E-02    0.152E-01
DAV:  18    -0.580808904110E+03    0.82576E-05   -0.24892E-05  6000   0.214E-02    0.181E-01
DAV:  19    -0.580808903703E+03    0.40670E-06   -0.88550E-07  3504   0.591E-03
   1 F= -.58080890E+03 E0= -.58079658E+03  d E =-.246506E-01

LuTi2Ir3, as DFT relaxed it:
P4/mmm; a 3.043, b 3.043, c 10.394, α 90.0, β 90.0, γ 90.0
Lu 1b 0.000 0.000 0.500
Ti 2g 0.000 0.000 0.841
Ir 1c 0.500 0.500 0.000
Ir 2h 0.500 0.500 0.702
Lu has 12 neighbours at 3.01–3.04 Å; Ti has 14 neighbours at 2.59–3.54 Å; Ir has 8 or 12 neighbours at 2.59–3.04 Å.

The relaxation of LuTi2Ir3 on the coarser k-mesh, printed by the script:
step   energy/eV  volume/Å³  force/(eV/Å)  pressure/GPa  cycles
   1  -230.75159     98.004        0.1303        -3.737      18
   2  -230.77398     95.681        0.0897         0.836      18
   3  -230.78419     96.096        0.0253         0.345      20
   4  -230.78494     96.269        0.0065        -0.154      20
   5  -230.78509     96.204        0.0089         0.321      17
   6  -230.78504     96.246        0.0086         0.277      19
   7  -230.78505     96.257         0.009         2.757      15
   8   -230.5902     98.921        0.8957        -2.392      19
   9  -230.78308     96.631         0.109        -0.578      18
  10  -230.78453     96.484        0.0531        -0.436      16
  11  -230.78489     96.286        0.0156        -0.259      19
  12  -230.78492     96.278        0.0135        -0.203      20
  13  -230.78516     96.253         0.013        -0.015      18

VASP's OSZICAR for LuTi2Ir3, on the final 11×11×3 k-mesh:
       N       E                     dE             d eps       ncg     rms          rms(c)
DAV:   1    -0.232279254897E+03   -0.23228E+03   -0.70604E+00  9584   0.246E+01    0.132E+01
DAV:   2    -0.233381557074E+03   -0.11023E+01   -0.19568E+01  9536   0.341E+01    0.157E+01
DAV:   3    -0.230624778162E+03    0.27568E+01   -0.69982E+00  9880   0.262E+01    0.623E+00
DAV:   4    -0.230742630257E+03   -0.11785E+00   -0.62002E-01  8856   0.478E+00    0.613E+00
DAV:   5    -0.230751927738E+03   -0.92975E-02   -0.31660E-02  9256   0.110E+00    0.542E+00
DAV:   6    -0.230743908876E+03    0.80189E-02   -0.12299E-02  9464   0.188E+00    0.512E+00
DAV:   7    -0.230743291673E+03    0.61720E-03   -0.20866E-02  8336   0.989E-01    0.476E+00
DAV:   8    -0.230744037851E+03   -0.74618E-03   -0.20490E-02 10432   0.193E+00    0.428E+00
DAV:   9    -0.230744075776E+03   -0.37925E-04   -0.27082E-03  9504   0.295E-01    0.416E+00
DAV:  10    -0.230744556168E+03   -0.48039E-03   -0.11565E-03  9592   0.310E-01    0.311E+00
DAV:  11    -0.230743419420E+03    0.11367E-02   -0.11910E-03  9184   0.354E-01    0.123E+00
DAV:  12    -0.230742505471E+03    0.91395E-03   -0.62115E-04 10544   0.308E-01    0.618E-01
DAV:  13    -0.230741904322E+03    0.60115E-03   -0.63164E-04 10416   0.306E-01    0.297E-01
DAV:  14    -0.230741716748E+03    0.18757E-03   -0.34043E-04  9072   0.222E-01    0.110E-01
DAV:  15    -0.230741713727E+03    0.30207E-05   -0.37277E-05  9744   0.447E-02    0.103E-01
DAV:  16    -0.230741680974E+03    0.32754E-04   -0.48685E-05  9840   0.855E-02    0.629E-02
DAV:  17    -0.230741681782E+03   -0.80823E-06   -0.22199E-05  8728   0.460E-02    0.307E-02
DAV:  18    -0.230741677906E+03    0.38756E-05   -0.19382E-06  4368   0.223E-02    0.408E-03
DAV:  19    -0.230741676908E+03    0.99863E-06   -0.78447E-07  3536   0.106E-02
   1 F= -.23074168E+03 E0= -.23073267E+03  d E =-.180092E-01

LuIr, as DFT relaxed it:
Pm-3m; a 3.325, b 3.325, c 3.325, α 90.0, β 90.0, γ 90.0
Lu 1b 0.500 0.500 0.500
Ir 1a 0.000 0.000 0.000
Lu has 14 neighbours at 2.88–3.32 Å; Ir has 8 neighbours at 2.88 Å.

The relaxation of LuIr on the coarser k-mesh, printed by the script:
step  energy/eV  volume/Å³  force/(eV/Å)  pressure/GPa  cycles
   1  -92.11715     36.926             0        -0.782      11
   2  -92.11763     36.744             0         0.033      13

VASP's OSZICAR for LuIr, on the final 7×7×7 k-mesh:
       N       E                     dE             d eps       ncg     rms          rms(c)
DAV:   1    -0.920182427395E+02   -0.92018E+02   -0.57925E-01  2016   0.664E+00    0.209E+00
DAV:   2    -0.920041184827E+02    0.14124E-01   -0.25279E-01  2880   0.250E+00    0.238E+00
DAV:   3    -0.920015911305E+02    0.25274E-02   -0.33957E-02  2464   0.175E+00    0.191E+00
DAV:   4    -0.920036218631E+02   -0.20307E-02   -0.56022E-03  2416   0.271E-01    0.698E-01
DAV:   5    -0.920034467832E+02    0.17508E-03   -0.21018E-03  2400   0.167E-01    0.405E-02
DAV:   6    -0.920034262823E+02    0.20501E-04   -0.49646E-05  2448   0.387E-02    0.158E-02
DAV:   7    -0.920034062877E+02    0.19995E-04   -0.35973E-06  2400   0.344E-02    0.110E-02
DAV:   8    -0.920034031313E+02    0.31564E-05   -0.25299E-07  1888   0.315E-03    0.483E-03
DAV:   9    -0.920033986301E+02    0.45012E-05   -0.19897E-07  1696   0.494E-03    0.796E-04
DAV:  10    -0.920033993195E+02   -0.68944E-06   -0.17104E-08  1184   0.177E-03    0.190E-03
DAV:  11    -0.920033992605E+02    0.58981E-07   -0.87975E-09  1152   0.808E-04
   1 F= -.92003399E+02 E0= -.92003399E+02  d E =-.324831E-59

Lu5Pt4, as DFT relaxed it:
Pnma; a 7.286, b 14.350, c 7.341, α 90.0, β 90.0, γ 90.0
Lu 8d 0.650 0.623 0.166
Lu 8d 0.495 0.592 0.680
Lu 4c 0.813 0.750 0.507
Pt 8d 0.689 0.460 0.964
Pt 4c 0.447 0.750 0.391
Pt 4c 0.673 0.750 0.854
Lu has 12 to 16 neighbours at 2.74–3.97 Å; Pt has 8 or 9 neighbours at 2.74–3.28 Å.

The relaxation of Lu5Pt4 on the coarser k-mesh, printed by the script:
step    energy/eV  volume/Å³  force/(eV/Å)  pressure/GPa  cycles
   1  -1608.55625    763.798        0.1832         0.288      24
   2  -1608.60756    765.791        0.0304         0.432      18
   3  -1608.61132    769.059         0.018        -0.369      20
   4  -1608.61193    767.564        0.0035        -0.056      24

VASP's OSZICAR for Lu5Pt4, on the final 5×5×3 k-mesh:
       N       E                     dE             d eps       ncg     rms          rms(c)
DAV:   1    -0.160957310850E+04   -0.16096E+04   -0.16454E+01 21160   0.439E+01    0.252E+01
DAV:   2    -0.160851915040E+04    0.10540E+01   -0.66620E+00 21728   0.155E+01    0.108E+01
DAV:   3    -0.160864084634E+04   -0.12170E+00   -0.15686E+00 23464   0.648E+00    0.541E+00
DAV:   4    -0.160869318217E+04   -0.52336E-01   -0.52734E-01 22000   0.354E+00    0.285E+00
DAV:   5    -0.160871160716E+04   -0.18425E-01   -0.18786E-01 22200   0.370E+00    0.781E-01
DAV:   6    -0.160871425951E+04   -0.26524E-02   -0.41062E-02 21608   0.160E+00    0.770E-01
DAV:   7    -0.160871681801E+04   -0.25585E-02   -0.23395E-02 22168   0.123E+00    0.463E-01
DAV:   8    -0.160871756799E+04   -0.74997E-03   -0.10474E-02 20840   0.151E+00    0.250E-01
DAV:   9    -0.160871894984E+04   -0.13819E-02   -0.75777E-03 20184   0.352E-01    0.147E-01
DAV:  10    -0.160871925931E+04   -0.30946E-03   -0.41691E-03 16888   0.448E-01    0.109E-01
DAV:  11    -0.160871952371E+04   -0.26441E-03   -0.42937E-04 16344   0.464E-01    0.401E-02
DAV:  12    -0.160871966314E+04   -0.13943E-03   -0.17267E-04 15952   0.218E-01    0.238E-02
DAV:  13    -0.160871969874E+04   -0.35601E-04   -0.30217E-04 15544   0.640E-02    0.404E-02
DAV:  14    -0.160871971736E+04   -0.18615E-04   -0.18931E-04 11872   0.360E-02    0.517E-02
DAV:  15    -0.160871972314E+04   -0.57821E-05   -0.28109E-06  8424   0.566E-02
   1 F= -.16087197E+04 E0= -.16086706E+04  d E =-.981508E-01

TiPt, as DFT relaxed it:
Pmma; a 4.595, b 2.745, c 4.851, α 90.0, β 90.0, γ 90.0
Ti 2f 0.250 0.500 0.699
Pt 2e 0.250 0.000 0.188
Ti has 12 neighbours at 2.73–3.00 Å; Pt has 12 neighbours at 2.73–2.93 Å.

The relaxation of TiPt on the coarser k-mesh, printed by the script:
step   energy/eV  volume/Å³  force/(eV/Å)  pressure/GPa  cycles
   1  -135.88854     61.688        0.1784        -2.095       9
   2  -135.89652     61.118        0.0393         0.301      15
   3  -135.89636     61.177        0.0051         0.021      12

VASP's OSZICAR for TiPt, on the final 12×7×7 k-mesh:
       N       E                     dE             d eps       ncg     rms          rms(c)
DAV:   1    -0.136105155550E+03   -0.13611E+03   -0.13052E+00 15944   0.143E+01    0.152E+01
DAV:   2    -0.136108147662E+03   -0.29921E-02   -0.14493E+00 17392   0.144E+01    0.392E+00
DAV:   3    -0.136006268449E+03    0.10188E+00   -0.91401E-01 17488   0.132E+01    0.432E+00
DAV:   4    -0.135938098215E+03    0.68170E-01   -0.12242E-01 17196   0.442E+00    0.549E-01
DAV:   5    -0.135942108236E+03   -0.40100E-02   -0.88140E-03 16880   0.781E-01    0.456E-01
DAV:   6    -0.135941914149E+03    0.19409E-03   -0.40335E-04 16928   0.311E-01    0.382E-01
DAV:   7    -0.135941922732E+03   -0.85831E-05   -0.10023E-04 16792   0.127E-01    0.897E-02
DAV:   8    -0.135941927615E+03   -0.48828E-05   -0.74737E-06 12520   0.343E-02    0.767E-03
DAV:   9    -0.135941925883E+03    0.17319E-05   -0.17323E-06  6272   0.265E-02    0.763E-03
DAV:  10    -0.135941926580E+03   -0.69679E-06   -0.13501E-06  6448   0.181E-02
   1 F= -.13594193E+03 E0= -.13593503E+03  d E =-.138026E-01

Fe, as DFT relaxed it:
Im-3m; a 2.850, b 2.850, c 2.850, α 90.0, β 90.0, γ 90.0
Fe 2a 0.000 0.000 0.000
Fe has 14 neighbours at 2.47–2.85 Å.

The relaxation of Fe on the coarser k-mesh, printed by the script:
step  energy/eV  volume/Å³  force/(eV/Å)  pressure/GPa  cycles
   1  -15.24752     11.713             0        -2.634      20
   2  -15.24821     11.474             0         1.826      14
   3  -15.24871     11.571             0        -0.074      14

VASP's OSZICAR for Fe, on the final 16×16×16 k-mesh:
       N       E                     dE             d eps       ncg     rms          rms(c)
DAV:   1     0.140776975115E+03    0.14078E+03   -0.76186E+03 22376   0.216E+03
DAV:   2    -0.134627152463E+02   -0.15424E+03   -0.14119E+03 22896   0.591E+02
DAV:   3    -0.223905811947E+02   -0.89279E+01   -0.88963E+01 20328   0.113E+02
DAV:   4    -0.225461071396E+02   -0.15553E+00   -0.15548E+00 18904   0.936E+00
DAV:   5    -0.225539789691E+02   -0.78718E-02   -0.78717E-02 19856   0.241E+00
DAV:   6    -0.225541368644E+02   -0.15790E-03   -0.15789E-03 18864   0.271E-01    0.251E+01
DAV:   7    -0.148514149256E+02    0.77027E+01   -0.32784E+00 17744   0.127E+02    0.102E+01
DAV:   8    -0.151304738594E+02   -0.27906E+00   -0.23315E-01 23848   0.972E+00    0.823E+00
DAV:   9    -0.152985659162E+02   -0.16809E+00   -0.64813E-01 24000   0.255E+01    0.602E+00
DAV:  10    -0.152392890412E+02    0.59277E-01   -0.15497E-01 24344   0.181E+01    0.109E+00
DAV:  11    -0.152486135351E+02   -0.93245E-02   -0.53455E-02 22944   0.122E+01    0.104E+00
DAV:  12    -0.152452628815E+02    0.33507E-02   -0.70425E-03 22992   0.528E+00    0.216E-01
DAV:  13    -0.152442727774E+02    0.99010E-03   -0.10792E-03 23488   0.113E+00    0.318E-01
DAV:  14    -0.152446694936E+02   -0.39672E-03   -0.17864E-04 23704   0.574E-01    0.101E-01
DAV:  15    -0.152447550533E+02   -0.85560E-04   -0.20388E-05 24224   0.295E-01    0.444E-02
DAV:  16    -0.152447636731E+02   -0.86199E-05   -0.60527E-06 21888   0.448E-02    0.123E-02
DAV:  17    -0.152447650148E+02   -0.13416E-05   -0.79200E-07 19888   0.319E-02    0.599E-03
DAV:  18    -0.152447673900E+02   -0.23752E-05   -0.13343E-06 15256   0.398E-02    0.809E-03
DAV:  19    -0.152447681068E+02   -0.71678E-06   -0.68734E-07 17504   0.550E-02    0.223E-03
DAV:  20    -0.152447680601E+02    0.46648E-07   -0.96149E-08  8848   0.596E-03
   1 F= -.15244768E+02 E0= -.15242811E+02  d E =-.391405E-02  mag=     2.6040

Ti3Ir4, as DFT relaxed it:
P-1; a 5.375, b 6.506, c 6.747, α 113.3, β 96.4, γ 103.7
Ti 2i 0.247 0.145 0.744
Ti 2i 0.888 0.396 0.126
Ti 2i 0.410 0.716 0.571
Ir 2i 0.902 0.704 0.548
Ir 2i 0.394 0.446 0.164
Ir 2i 0.250 0.874 0.308
Ir 1a 0.000 0.000 0.000
Ir 1d 0.500 0.000 0.000
Ti has 12 neighbours at 2.55–3.22 Å; Ir has 8 to 12 neighbours at 2.55–2.97 Å.

The relaxation of Ti3Ir4 on the coarser k-mesh, printed by the script:
step   energy/eV  volume/Å³  force/(eV/Å)  pressure/GPa  cycles
   1  -523.25312    207.373        0.3408        -3.337      27
   2  -523.32453    204.566        0.0698         0.363      15
   3  -523.32541    204.802        0.0188         0.064      15

VASP's OSZICAR for Ti3Ir4, on the final 7×6×6 k-mesh:
       N       E                     dE             d eps       ncg     rms          rms(c)
DAV:   1    -0.524373177597E+03   -0.52437E+03   -0.87877E+00 53736   0.197E+01    0.785E+00
DAV:   2    -0.525257295782E+03   -0.88412E+00   -0.17593E+01 55032   0.273E+01    0.170E+01
DAV:   3    -0.523145546055E+03    0.21117E+01   -0.65944E+00 55696   0.212E+01    0.925E+00
DAV:   4    -0.523385713819E+03   -0.24017E+00   -0.97450E-01 55808   0.416E+00    0.934E+00
DAV:   5    -0.523405070060E+03   -0.19356E-01   -0.18980E-01 56888   0.236E+00    0.823E+00
DAV:   6    -0.523360450937E+03    0.44619E-01   -0.14718E-01 53408   0.291E+00    0.938E+00
DAV:   7    -0.523411605226E+03   -0.51154E-01   -0.13930E-01 58832   0.199E+00    0.102E+01
DAV:   8    -0.523379087358E+03    0.32518E-01   -0.61369E-02 49416   0.225E+00    0.105E+01
DAV:   9    -0.523362540851E+03    0.16547E-01   -0.50596E-02 56080   0.176E+00    0.999E+00
DAV:  10    -0.523359208028E+03    0.33328E-02   -0.30601E-02 55872   0.133E+00    0.958E+00
DAV:  11    -0.523364300478E+03   -0.50924E-02   -0.99239E-03 56504   0.602E-01    0.931E+00
DAV:  12    -0.523375762606E+03   -0.11462E-01   -0.37386E-02 55624   0.136E+00    0.874E+00
DAV:  13    -0.523365816235E+03    0.99464E-02   -0.71774E-02 52424   0.232E+00    0.945E+00
DAV:  14    -0.523362283491E+03    0.35327E-02   -0.74687E-03 56456   0.521E-01    0.965E+00
DAV:  15    -0.523410338628E+03   -0.48055E-01   -0.23380E-01 50912   0.396E+00    0.813E+00
DAV:  16    -0.523485121339E+03   -0.74783E-01   -0.10739E-01 56056   0.211E+00    0.702E+00
DAV:  17    -0.523554871899E+03   -0.69751E-01   -0.43762E-02 56200   0.150E+00    0.676E+00
DAV:  18    -0.523548674709E+03    0.61972E-02   -0.83263E-03 55752   0.607E-01    0.648E+00
DAV:  19    -0.523499267453E+03    0.49407E-01   -0.23954E-02 46672   0.132E+00    0.547E+00
DAV:  20    -0.523459100532E+03    0.40167E-01   -0.26640E-02 54392   0.122E+00    0.516E+00
DAV:  21    -0.523433820895E+03    0.25280E-01   -0.14872E-02 55816   0.954E-01    0.528E+00
DAV:  22    -0.523437789947E+03   -0.39691E-02   -0.13507E-03 53440   0.282E-01    0.531E+00
DAV:  23    -0.523442929511E+03   -0.51396E-02   -0.41823E-04 53400   0.160E-01    0.524E+00
DAV:  24    -0.523435584668E+03    0.73448E-02   -0.75550E-04 51832   0.248E-01    0.527E+00
DAV:  25    -0.523437170051E+03   -0.15854E-02   -0.86317E-05 45784   0.898E-02    0.525E+00
DAV:  26    -0.523440189932E+03   -0.30199E-02   -0.15896E-04 51648   0.113E-01    0.521E+00
DAV:  27    -0.523463686108E+03   -0.23496E-01   -0.79647E-03 52784   0.738E-01    0.483E+00
DAV:  28    -0.523441596353E+03    0.22090E-01   -0.60475E-03 52600   0.656E-01    0.423E+00
DAV:  29    -0.523446042707E+03   -0.44464E-02   -0.26807E-03 57352   0.373E-01    0.355E+00
DAV:  30    -0.523402218648E+03    0.43824E-01   -0.31596E-02 49288   0.148E+00    0.263E+00
DAV:  31    -0.523368203776E+03    0.34015E-01   -0.59356E-02 54408   0.176E+00    0.172E+00
DAV:  32    -0.523359155181E+03    0.90486E-02   -0.21210E-02 55256   0.109E+00    0.144E+00
DAV:  33    -0.523356945729E+03    0.22095E-02   -0.40500E-03 55616   0.406E-01    0.962E-01
DAV:  34    -0.523355927798E+03    0.10179E-02   -0.15666E-03 53680   0.237E-01    0.675E-01
DAV:  35    -0.523353785017E+03    0.21428E-02   -0.46229E-03 52584   0.495E-01    0.435E-01
DAV:  36    -0.523353283248E+03    0.50177E-03   -0.31006E-03 56360   0.393E-01    0.196E-01
DAV:  37    -0.523353278534E+03    0.47135E-05   -0.40342E-04 54384   0.123E-01    0.191E-01
DAV:  38    -0.523353261944E+03    0.16590E-04   -0.29085E-04 52688   0.109E-01    0.582E-02
DAV:  39    -0.523353272773E+03   -0.10829E-04   -0.62566E-05 39640   0.539E-02    0.764E-02
DAV:  40    -0.523353269412E+03    0.33610E-05   -0.17394E-05 28584   0.499E-02
   1 F= -.52335327E+03 E0= -.52333578E+03  d E =-.349692E-01

Lu2TiIr3, as DFT relaxed it:
P63/mmc; a 5.506, b 5.506, c 7.983, α 90.0, β 90.0, γ 120.0
Lu 4f 0.667 0.333 0.061
Ti 2a 0.000 0.000 0.000
Ir 6h 0.171 0.342 0.250
Lu has 16 neighbours at 2.92–3.32 Å; Ti has 12 neighbours at 2.58–3.22 Å; Ir has 12 neighbours at 2.58–3.14 Å.

The relaxation of Lu2TiIr3 on the coarser k-mesh, printed by the script:
step   energy/eV  volume/Å³  force/(eV/Å)  pressure/GPa  cycles
   1  -507.08893    211.379        0.1292        -1.475      19
   2  -507.10023    209.527        0.0161          0.07      29
   3  -507.10042    209.606        0.0021         0.011      20

VASP's OSZICAR for Lu2TiIr3, on the final 7×7×4 k-mesh:
       N       E                     dE             d eps       ncg     rms          rms(c)
DAV:   1    -0.510048516187E+03   -0.51005E+03   -0.13552E+01 10792   0.330E+01    0.110E+01
DAV:   2    -0.510985672660E+03   -0.93716E+00   -0.25411E+01 10520   0.301E+01    0.199E+01
DAV:   3    -0.506799942577E+03    0.41857E+01   -0.15829E+01 11392   0.363E+01    0.590E+00
DAV:   4    -0.507397994733E+03   -0.59805E+00   -0.25034E+00 10776   0.558E+00    0.820E+00
DAV:   5    -0.507265145517E+03    0.13285E+00   -0.14543E-01 11928   0.239E+00    0.664E+00
DAV:   6    -0.507153808770E+03    0.11134E+00   -0.20329E-01 10888   0.283E+00    0.512E+00
DAV:   7    -0.507144550879E+03    0.92579E-02   -0.28148E-02 11240   0.893E-01    0.429E+00
DAV:   8    -0.507133671383E+03    0.10879E-01   -0.20386E-02 11360   0.105E+00    0.336E+00
DAV:   9    -0.507125119164E+03    0.85522E-02   -0.45845E-03 10312   0.307E-01    0.301E+00
DAV:  10    -0.507112496028E+03    0.12623E-01   -0.89490E-03 10576   0.537E-01    0.224E+00
DAV:  11    -0.507108063052E+03    0.44330E-02   -0.27773E-03 11048   0.332E-01    0.206E+00
DAV:  12    -0.507107106194E+03    0.95686E-03   -0.32332E-04 11520   0.114E-01    0.202E+00
DAV:  13    -0.507107371534E+03   -0.26534E-03   -0.22447E-05  7296   0.626E-02    0.197E+00
DAV:  14    -0.507100478041E+03    0.68935E-02   -0.65371E-03 10312   0.496E-01    0.953E-01
DAV:  15    -0.507094440829E+03    0.60372E-02   -0.17779E-02 10744   0.874E-01    0.342E-01
DAV:  16    -0.507094103353E+03    0.33748E-03   -0.34612E-03 11152   0.336E-01    0.276E-01
DAV:  17    -0.507094122504E+03   -0.19151E-04   -0.19042E-04 10552   0.765E-02    0.234E-01
DAV:  18    -0.507094067605E+03    0.54899E-04   -0.18199E-05  6680   0.878E-02    0.133E-01
DAV:  19    -0.507093982965E+03    0.84640E-04   -0.30381E-04  9392   0.160E-01    0.104E-01
DAV:  20    -0.507093986422E+03   -0.34570E-05   -0.65339E-05  8824   0.453E-02    0.829E-02
DAV:  21    -0.507093989960E+03   -0.35379E-05   -0.72485E-06  4952   0.220E-02
   1 F= -.50709399E+03 E0= -.50708129E+03  d E =-.254028E-01

Lu2FeIr3, as DFT relaxed it:
R-3m; a 5.407, b 5.407, c 11.936, α 90.0, β 90.0, γ 120.0
Lu 6c 0.333 0.667 0.293
Fe 3a 0.000 0.000 0.000
Ir 9d 0.833 0.167 0.167
Lu has 16 neighbours at 2.92–3.27 Å; Fe has 12 neighbours at 2.53–3.16 Å; Ir has 12 neighbours at 2.53–3.10 Å.

The relaxation of Lu2FeIr3 on the coarser k-mesh, printed by the script:
step   energy/eV  volume/Å³  force/(eV/Å)  pressure/GPa  cycles
   1  -252.51136    101.354        0.2294        -1.041      23
   2  -252.51842     100.49        0.0246         0.392      18
   3  -252.51915    100.722        0.0031        -0.031      16

VASP's OSZICAR for Lu2FeIr3, on the final 8×8×8 k-mesh:
       N       E                     dE             d eps       ncg     rms          rms(c)
DAV:   1     0.225532774783E+04    0.22553E+04   -0.51788E+04 32288   0.572E+03
DAV:   2     0.171839353530E+03   -0.20835E+04   -0.19664E+04 32832   0.159E+03
DAV:   3    -0.261188182172E+03   -0.43303E+03   -0.40829E+03 32968   0.648E+02
DAV:   4    -0.305562709719E+03   -0.44375E+02   -0.42538E+02 33016   0.137E+02
DAV:   5    -0.309894580339E+03   -0.43319E+01   -0.42817E+01 35360   0.318E+01
DAV:   6    -0.310231279954E+03   -0.33670E+00   -0.33474E+00 25544   0.833E+00    0.133E+02
DAV:   7    -0.269630577854E+03    0.40601E+02   -0.22870E+02 31024   0.239E+02    0.980E+01
DAV:   8    -0.251781969322E+03    0.17849E+02   -0.50535E+01 33072   0.207E+02    0.770E+01
DAV:   9    -0.252305339844E+03   -0.52337E+00   -0.52410E+00 35088   0.280E+01    0.439E+01
DAV:  10    -0.252486130877E+03   -0.18079E+00   -0.27153E+00 33232   0.384E+01    0.399E+00
DAV:  11    -0.252529861367E+03   -0.43730E-01   -0.57472E-01 33608   0.121E+01    0.350E+00
DAV:  12    -0.252536527445E+03   -0.66661E-02   -0.82076E-02 32104   0.646E+00    0.145E+00
DAV:  13    -0.252536967424E+03   -0.43998E-03   -0.49241E-02 33144   0.501E+00    0.661E-01
DAV:  14    -0.252539556831E+03   -0.25894E-02   -0.34288E-02 31168   0.194E+00    0.375E-01
DAV:  15    -0.252539745315E+03   -0.18848E-03   -0.43181E-03 30240   0.487E-01    0.120E-01
DAV:  16    -0.252539642370E+03    0.10295E-03   -0.73590E-04 29496   0.756E-01    0.829E-02
DAV:  17    -0.252539658902E+03   -0.16532E-04   -0.27115E-04 32944   0.125E-01    0.592E-02
DAV:  18    -0.252539620489E+03    0.38413E-04   -0.33902E-05 30336   0.968E-02    0.355E-02
DAV:  19    -0.252539603856E+03    0.16633E-04   -0.83478E-06 20592   0.575E-02    0.281E-02
DAV:  20    -0.252539604562E+03   -0.70565E-06   -0.70649E-06 18752   0.337E-02
   1 F= -.25253960E+03 E0= -.25252809E+03  d E =-.230368E-01  mag=     2.8657

Ti5FeIr6, as DFT relaxed it:
Immm; a 4.126, b 6.901, c 12.229, α 90.0, β 90.0, γ 90.0
Ti 4i 0.500 0.500 0.642
Ti 4j 0.000 0.500 0.818
Ti 2c 0.500 0.500 0.000
Fe 2b 0.500 0.000 0.000
Ir 8l 0.500 0.734 0.833
Ir 4g 0.000 0.722 0.000
Ti has 12 neighbours at 2.57–3.03 Å; Fe has 12 neighbours at 2.70–2.82 Å; Ir has 6 or 12 neighbours at 2.57–2.91 Å, not counting longer bonds.

The relaxation of Ti5FeIr6 on the coarser k-mesh, printed by the script:
step   energy/eV  volume/Å³  force/(eV/Å)  pressure/GPa  cycles
   1  -415.76638    175.614         0.075        -2.267      34
   2  -415.78309    173.795        0.0166         0.406      16
   3  -415.78346    174.081         0.008         0.094      14
   4  -415.77959    174.081         0.086        -0.065      33
   5  -415.78086    173.951         0.009          0.19      15
   6  -415.78098    174.115        0.0068         0.009      16

VASP's OSZICAR for Ti5FeIr6, on the final 9×6×6 k-mesh:
       N       E                     dE             d eps       ncg     rms          rms(c)
DAV:   1     0.489169892849E+04    0.48917E+04   -0.10027E+05 65618   0.294E+03
DAV:   2     0.428154359355E+03   -0.44635E+04   -0.43246E+04 66092   0.145E+03
DAV:   3    -0.351895207529E+03   -0.78005E+03   -0.73345E+03 75138   0.810E+02
DAV:   4    -0.488612370886E+03   -0.13672E+03   -0.12324E+03 75176   0.344E+02
DAV:   5    -0.527019822021E+03   -0.38407E+02   -0.35488E+02 75440   0.159E+02
DAV:   6    -0.539686722397E+03   -0.12667E+02   -0.12081E+02 75460   0.850E+01    0.195E+02
DAV:   7    -0.423179937619E+03    0.11651E+03   -0.11390E+02 60544   0.192E+02    0.137E+02
DAV:   8    -0.445463954660E+03   -0.22284E+02   -0.18236E+02 69656   0.371E+02    0.106E+02
DAV:   9    -0.417236312611E+03    0.28228E+02   -0.45719E+01 70756   0.577E+01    0.405E+01
DAV:  10    -0.415027212604E+03    0.22091E+01   -0.24336E+01 72408   0.597E+01    0.210E+01
DAV:  11    -0.415541707211E+03   -0.51449E+00   -0.75905E+00 73560   0.413E+01    0.118E+01
DAV:  12    -0.415666034495E+03   -0.12433E+00   -0.32697E+00 72552   0.240E+01    0.444E+00
DAV:  13    -0.415679204261E+03   -0.13170E-01   -0.11022E+00 69848   0.756E+00    0.309E+00
DAV:  14    -0.415743331072E+03   -0.64127E-01   -0.79119E-01 69968   0.103E+01    0.216E+00
DAV:  15    -0.415766574063E+03   -0.23243E-01   -0.23448E-01 75408   0.348E+00    0.154E+00
DAV:  16    -0.415772027849E+03   -0.54538E-02   -0.93034E-02 69864   0.232E+00    0.129E+00
DAV:  17    -0.415787094063E+03   -0.15066E-01   -0.51802E-02 75168   0.208E+00    0.821E-01
DAV:  18    -0.415792915307E+03   -0.58212E-02   -0.50726E-02 73240   0.360E+00    0.341E-01
DAV:  19    -0.415793991561E+03   -0.10763E-02   -0.16873E-02 75448   0.119E+00    0.479E-01
DAV:  20    -0.415794683376E+03   -0.69182E-03   -0.62869E-03 71304   0.382E-01    0.504E-01
DAV:  21    -0.415795024456E+03   -0.34108E-03   -0.28818E-03 60824   0.426E-01    0.409E-01
DAV:  22    -0.415795403365E+03   -0.37891E-03   -0.19738E-03 72048   0.834E-01    0.120E-01
DAV:  23    -0.415795449195E+03   -0.45830E-04   -0.71648E-04 58992   0.323E-01    0.407E-02
DAV:  24    -0.415795473265E+03   -0.24071E-04   -0.26630E-04 49184   0.818E-02    0.285E-02
DAV:  25    -0.415795481057E+03   -0.77917E-05   -0.12312E-04 38096   0.576E-02    0.285E-02
DAV:  26    -0.415795489841E+03   -0.87834E-05   -0.80700E-05 40752   0.978E-02    0.999E-03
DAV:  27    -0.415795489372E+03    0.46819E-06   -0.33460E-05 32320   0.434E-02
   1 F= -.41579549E+03 E0= -.41578098E+03  d E =-.290208E-01  mag=    -1.9731

Fe15Ir, as DFT relaxed it:
Pm-3m; a 5.735, b 5.735, c 5.735, α 90.0, β 90.0, γ 90.0
Fe 1b 0.500 0.500 0.500
Fe 3c 0.500 0.000 0.500
Fe 3d 0.500 0.000 0.000
Fe 8g 0.253 0.253 0.253
Ir 1a 0.000 0.000 0.000
Fe has 14 neighbours at 2.45–2.91 Å; Ir has 14 neighbours at 2.52–2.87 Å.

The relaxation of Fe15Ir on the coarser k-mesh, printed by the script:
step   energy/eV  volume/Å³  force/(eV/Å)  pressure/GPa  cycles
   1    -281.932    191.326        0.0321        -2.484      27
   2  -281.96314    187.886        0.0085         0.703      21
   3  -281.96422    188.634        0.0004        -0.109      20

VASP's OSZICAR for Fe15Ir, on the final 6×6×6 k-mesh:
       N       E                     dE             d eps       ncg     rms          rms(c)
DAV:   1     0.106995395840E+05    0.10700E+05   -0.89080E+04 14652   0.524E+03
DAV:   2     0.338258170671E+04   -0.73170E+04   -0.69337E+04 16008   0.169E+03
DAV:   3     0.530762624790E+03   -0.28518E+04   -0.27132E+04 22728   0.168E+03
DAV:   4    -0.138649815602E+03   -0.66941E+03   -0.60270E+03 23168   0.105E+03
DAV:   5    -0.306254552713E+03   -0.16760E+03   -0.14869E+03 22024   0.665E+02
DAV:   6    -0.380224123201E+03   -0.73970E+02   -0.67250E+02 25784   0.403E+02    0.124E+02
DAV:   7    -0.267863010629E+03    0.11236E+03   -0.35920E+02 24488   0.355E+02    0.684E+01
DAV:   8    -0.281920728540E+03   -0.14058E+02   -0.98541E+01 26096   0.180E+02    0.503E+01
DAV:   9    -0.280622394749E+03    0.12983E+01   -0.20606E+01 24968   0.141E+02    0.370E+01
DAV:  10    -0.281992620943E+03   -0.13702E+01   -0.91696E+00 25600   0.493E+01    0.152E+01
DAV:  11    -0.281884041382E+03    0.10858E+00   -0.22561E+00 20848   0.481E+01    0.916E+00
DAV:  12    -0.281988222318E+03   -0.10418E+00   -0.15890E+00 21040   0.371E+01    0.478E+00
DAV:  13    -0.282005498298E+03   -0.17276E-01   -0.49833E-01 23008   0.157E+01    0.366E+00
DAV:  14    -0.282022076947E+03   -0.16579E-01   -0.25241E-01 25544   0.749E+00    0.269E+00
DAV:  15    -0.282027366235E+03   -0.52893E-02   -0.39040E-02 24240   0.456E+00    0.243E+00
DAV:  16    -0.282029001334E+03   -0.16351E-02   -0.15342E-02 24552   0.287E+00    0.186E+00
DAV:  17    -0.282025742394E+03    0.32589E-02   -0.20021E-02 21024   0.322E+00    0.735E-01
DAV:  18    -0.282026578082E+03   -0.83569E-03   -0.90098E-03 25904   0.137E+00    0.505E-01
DAV:  19    -0.282026513049E+03    0.65033E-04   -0.98686E-04 25624   0.370E-01    0.403E-01
DAV:  20    -0.282026417977E+03    0.95072E-04   -0.24893E-04 24328   0.323E-01    0.196E-01
DAV:  21    -0.282026625023E+03   -0.20705E-03   -0.21929E-04 20952   0.327E-01    0.118E-01
DAV:  22    -0.282026628084E+03   -0.30605E-05   -0.77296E-05 19832   0.133E-01    0.380E-02
DAV:  23    -0.282026670778E+03   -0.42694E-04   -0.11033E-05 10208   0.107E-01    0.275E-02
DAV:  24    -0.282026649269E+03    0.21509E-04   -0.81368E-06  8280   0.677E-02    0.166E-02
DAV:  25    -0.282026659444E+03   -0.10175E-04   -0.36862E-06  7944   0.544E-02    0.159E-02
DAV:  26    -0.282026634042E+03    0.25402E-04   -0.34867E-06  7904   0.417E-02    0.160E-02
DAV:  27    -0.282026642544E+03   -0.85024E-05   -0.29970E-06  7832   0.458E-02    0.272E-03
DAV:  28    -0.282026643260E+03   -0.71628E-06   -0.23549E-06  7832   0.264E-02
   1 F= -.28202664E+03 E0= -.28199640E+03  d E =-.604788E-01  mag=    40.5843

Ti3Ir5, as DFT relaxed it:
Cmmm; a 7.188, b 8.049, c 4.011, α 90.0, β 90.0, γ 90.0
Ti 2b 0.500 0.000 0.000
Ti 4j 0.500 0.285 0.500
Ir 2a 0.000 0.000 0.000
Ir 4e 0.250 0.250 0.000
Ir 4h 0.721 0.000 0.500
Ti has 12 neighbours at 2.56–3.05 Å; Ir has 12 neighbours at 2.56–2.85 Å.

The relaxation of Ti3Ir5 on the coarser k-mesh, printed by the script:
step   energy/eV  volume/Å³  force/(eV/Å)  pressure/GPa  cycles
   1  -314.85514    117.161        0.1436         -2.67      17
   2  -314.87805    115.961        0.0116         0.239      13
   3  -314.87811    116.066        0.0028         0.024      14
   4  -314.89642    116.066        0.0797        -0.059      36
   5  -314.89786    116.044        0.0056         0.034      15

VASP's OSZICAR for Ti3Ir5, on the final 8×6×6 k-mesh:
       N       E                     dE             d eps       ncg     rms          rms(c)
DAV:   1     0.296089850880E+04    0.29609E+04   -0.71035E+04 11720   0.215E+03
DAV:   2     0.356415499282E+02   -0.29253E+04   -0.28421E+04 15000   0.108E+03
DAV:   3    -0.347673810338E+03   -0.38332E+03   -0.35346E+03 17404   0.487E+02
DAV:   4    -0.396838632518E+03   -0.49165E+02   -0.43570E+02 17784   0.168E+02
DAV:   5    -0.403989256078E+03   -0.71506E+01   -0.66647E+01 18152   0.675E+01
DAV:   6    -0.404981990886E+03   -0.99273E+00   -0.94640E+00 18168   0.218E+01    0.168E+02
DAV:   7    -0.320321877688E+03    0.84660E+02   -0.11948E+01 15664   0.314E+01    0.150E+02
DAV:   8    -0.316147550708E+03    0.41743E+01   -0.28285E+01 15920   0.513E+01    0.781E+01
DAV:   9    -0.320288105036E+03   -0.41406E+01   -0.13198E+01 17592   0.325E+01    0.504E+01
DAV:  10    -0.335754402341E+03   -0.15466E+02   -0.19510E+01 17932   0.330E+01    0.736E+01
DAV:  11    -0.322139338592E+03    0.13615E+02   -0.73522E+00 17200   0.214E+01    0.433E+01
DAV:  12    -0.314556316347E+03    0.75830E+01   -0.27014E+01 15800   0.480E+01    0.120E+01
DAV:  13    -0.315689785646E+03   -0.11335E+01   -0.21693E+00 16008   0.913E+00    0.152E+01
DAV:  14    -0.315743995246E+03   -0.54210E-01   -0.72771E-01 16824   0.736E+00    0.764E+00
DAV:  15    -0.315329716027E+03    0.41428E+00   -0.42482E-01 17916   0.508E+00    0.574E+00
DAV:  16    -0.315006878683E+03    0.32284E+00   -0.62839E-01 16620   0.765E+00    0.401E+00
DAV:  17    -0.314938087169E+03    0.68792E-01   -0.13644E-01 17984   0.295E+00    0.183E+00
DAV:  18    -0.314911783442E+03    0.26304E-01   -0.69219E-02 17520   0.188E+00    0.124E+00
DAV:  19    -0.314915748283E+03   -0.39648E-02   -0.37690E-03 17404   0.674E-01    0.146E+00
DAV:  20    -0.314905362926E+03    0.10385E-01   -0.39047E-02 17124   0.183E+00    0.886E-01
DAV:  21    -0.314907642903E+03   -0.22800E-02   -0.47346E-03 17788   0.869E-01    0.654E-01
DAV:  22    -0.314907322917E+03    0.31999E-03   -0.13332E-03 18800   0.413E-01    0.923E-01
DAV:  23    -0.314906504548E+03    0.81837E-03   -0.15548E-03 16956   0.417E-01    0.698E-01
DAV:  24    -0.314906318296E+03    0.18625E-03   -0.33452E-04 17044   0.124E-01    0.574E-01
DAV:  25    -0.314906360838E+03   -0.42542E-04   -0.35650E-04 16932   0.161E-01    0.423E-01
DAV:  26    -0.314906441749E+03   -0.80911E-04   -0.16345E-04 17080   0.830E-02    0.378E-01
DAV:  27    -0.314906292724E+03    0.14903E-03   -0.20982E-04 16056   0.132E-01    0.237E-01
DAV:  28    -0.314906227350E+03    0.65374E-04   -0.29192E-04 16264   0.958E-02    0.102E-01
DAV:  29    -0.314906268498E+03   -0.41148E-04   -0.73123E-05 16252   0.969E-02    0.101E-01
DAV:  30    -0.314906280889E+03   -0.12391E-04   -0.57085E-06  8904   0.262E-02    0.985E-02
DAV:  31    -0.314906284143E+03   -0.32548E-05   -0.14623E-05 10772   0.367E-02    0.812E-02
DAV:  32    -0.314906241961E+03    0.42183E-04   -0.41628E-05 14680   0.854E-02    0.424E-02
DAV:  33    -0.314906239705E+03    0.22561E-05   -0.51324E-06  8076   0.232E-02
   1 F= -.31490624E+03 E0= -.31489787E+03  d E =-.167368E-01

Fe7Ir, as DFT relaxed it:
Im-3m; a 5.787, b 5.787, c 5.787, α 90.0, β 90.0, γ 90.0
Fe 6b 0.000 0.000 0.500
Fe 8c 0.250 0.750 0.250
Ir 2a 0.000 0.000 0.000
Fe has 14 neighbours at 2.51–2.89 Å; Ir has 14 neighbours at 2.51–2.89 Å.

The relaxation of Fe7Ir on the coarser k-mesh, printed by the script:
step   energy/eV  volume/Å³  force/(eV/Å)  pressure/GPa  cycles
   1  -160.02744     97.804             0        -2.289      21
   2   -160.0363     96.379             0         0.171      18
   3  -160.07306     96.378             0         0.846      27
   4  -160.07603      96.91             0         0.377      14
   5  -160.07199     97.342             0        -1.366      19
   6  -160.07531     97.003             0        -0.646      20
   7  -160.07591     96.944             0        -0.456      21
   8  -160.07561     96.925             0         -0.22      20
   9   -160.0758     96.919             0        -0.147      20

VASP's OSZICAR for Fe7Ir, on the final 8×8×8 k-mesh:
       N       E                     dE             d eps       ncg     rms          rms(c)
DAV:   1     0.492556527258E+04    0.49256E+04   -0.49873E+04 11684   0.505E+03
DAV:   2     0.130626520743E+04   -0.36193E+04   -0.34451E+04 12180   0.159E+03
DAV:   3     0.743213570991E+02   -0.12319E+04   -0.11737E+04 17600   0.142E+03
DAV:   4    -0.143040234324E+03   -0.21736E+03   -0.19468E+03 17552   0.789E+02
DAV:   5    -0.206904334345E+03   -0.63864E+02   -0.55485E+02 18792   0.474E+02
DAV:   6    -0.220526860124E+03   -0.13623E+02   -0.12774E+02 19288   0.230E+02    0.105E+02
DAV:   7    -0.155677943619E+03    0.64849E+02   -0.11190E+02 18024   0.302E+02    0.597E+01
DAV:   8    -0.159241706641E+03   -0.35638E+01   -0.21104E+01 19488   0.810E+01    0.392E+01
DAV:   9    -0.160277698158E+03   -0.10360E+01   -0.44496E+00 18536   0.897E+01    0.252E+01
DAV:  10    -0.160013322464E+03    0.26438E+00   -0.20322E+00 19440   0.516E+01    0.136E+01
DAV:  11    -0.160011945810E+03    0.13767E-02   -0.74744E-01 16744   0.196E+01    0.388E+00
DAV:  12    -0.160087247111E+03   -0.75301E-01   -0.38900E-01 18408   0.184E+01    0.195E+00
DAV:  13    -0.160090162399E+03   -0.29153E-02   -0.59271E-02 17072   0.702E+00    0.148E+00
DAV:  14    -0.160087685293E+03    0.24771E-02   -0.31292E-02 16232   0.414E+00    0.872E-01
DAV:  15    -0.160087498266E+03    0.18703E-03   -0.75826E-03 19472   0.149E+00    0.527E-01
DAV:  16    -0.160087425832E+03    0.72433E-04   -0.18138E-03 19136   0.779E-01    0.324E-01
DAV:  17    -0.160087478059E+03   -0.52227E-04   -0.33489E-04 18392   0.424E-01    0.228E-01
DAV:  18    -0.160087409384E+03    0.68675E-04   -0.58038E-04 17408   0.587E-01    0.129E-01
DAV:  19    -0.160087539669E+03   -0.13029E-03   -0.84773E-05 17984   0.204E-01    0.682E-02
DAV:  20    -0.160087524395E+03    0.15275E-04   -0.50605E-05 14064   0.213E-01    0.389E-02
DAV:  21    -0.160087550346E+03   -0.25951E-04   -0.94690E-06  9624   0.107E-01    0.289E-02
DAV:  22    -0.160087546369E+03    0.39767E-05   -0.12186E-06  6720   0.325E-02    0.176E-02
DAV:  23    -0.160087551405E+03   -0.50359E-05   -0.73628E-07  6600   0.297E-02    0.124E-02
DAV:  24    -0.160087547090E+03    0.43146E-05   -0.70500E-07  6432   0.248E-02    0.294E-03
DAV:  25    -0.160087548947E+03   -0.18571E-05   -0.57484E-07  6408   0.210E-02
   1 F= -.16008755E+03 E0= -.16007582E+03  d E =-.234584E-01  mag=    19.8300

Fe8Ir, as DFT relaxed it:
I4/mmm; a 8.651, b 8.651, c 2.886, α 90.0, β 90.0, γ 90.0
Fe 8h 0.670 0.330 0.000
Fe 8i 0.000 0.665 0.000
Ir 2a 0.000 0.000 0.000
Fe has 12 or 14 neighbours at 2.43–2.90 Å; Ir has 14 neighbours at 2.53–2.90 Å.

The relaxation of Fe8Ir on the coarser k-mesh, printed by the script:
step   energy/eV  volume/Å³  force/(eV/Å)  pressure/GPa  cycles
   1  -175.22918     108.72        0.0777        -1.371      27
   2  -175.23733    107.588         0.016         0.231      17
   3  -175.23801    107.648        0.0057        -0.048      17
   4  -175.26065    107.648        0.0286         0.753      25
   5  -175.26137    108.207        0.0091        -0.415      19
   6  -175.26125    107.999        0.0026         0.067      18

VASP's OSZICAR for Fe8Ir, on the final 12×6×6 k-mesh:
       N       E                     dE             d eps       ncg     rms          rms(c)
DAV:   1     0.567997991215E+04    0.56800E+04   -0.55607E+04 40364   0.522E+03
DAV:   2     0.158847858645E+04   -0.40915E+04   -0.39079E+04 41708   0.165E+03
DAV:   3     0.133056109003E+03   -0.14554E+04   -0.13905E+04 61480   0.153E+03
DAV:   4    -0.138336452946E+03   -0.27139E+03   -0.24473E+03 61568   0.880E+02
DAV:   5    -0.219503998756E+03   -0.81168E+02   -0.70653E+02 65256   0.542E+02
DAV:   6    -0.239963773017E+03   -0.20460E+02   -0.19147E+02 67392   0.284E+02    0.106E+02
DAV:   7    -0.169246884443E+03    0.70717E+02   -0.14834E+02 64360   0.320E+02    0.591E+01
DAV:   8    -0.175032209796E+03   -0.57853E+01   -0.37253E+01 68280   0.140E+02    0.397E+01
DAV:   9    -0.175118908610E+03   -0.86699E-01   -0.10182E+01 67752   0.115E+02    0.285E+01
DAV:  10    -0.175228326841E+03   -0.10942E+00   -0.41822E+00 68232   0.433E+01    0.848E+00
DAV:  11    -0.175188245615E+03    0.40081E-01   -0.11158E+00 60816   0.308E+01    0.410E+00
DAV:  12    -0.175268057797E+03   -0.79812E-01   -0.50775E-01 59296   0.177E+01    0.264E+00
DAV:  13    -0.175274806177E+03   -0.67484E-02   -0.96813E-02 68112   0.620E+00    0.199E+00
DAV:  14    -0.175274386278E+03    0.41990E-03   -0.26192E-02 63584   0.297E+00    0.141E+00
DAV:  15    -0.175275052191E+03   -0.66591E-03   -0.94095E-03 67944   0.199E+00    0.646E-01
DAV:  16    -0.175274352760E+03    0.69943E-03   -0.42853E-03 60880   0.209E+00    0.265E-01
DAV:  17    -0.175274568369E+03   -0.21561E-03   -0.17089E-03 68384   0.659E-01    0.166E-01
DAV:  18    -0.175274472222E+03    0.96148E-04   -0.38311E-04 66080   0.468E-01    0.996E-02
DAV:  19    -0.175274602293E+03   -0.13007E-03   -0.51505E-05 51264   0.204E-01    0.723E-02
DAV:  20    -0.175274641863E+03   -0.39570E-04   -0.63716E-05 54296   0.221E-01    0.444E-02
DAV:  21    -0.175274689732E+03   -0.47869E-04   -0.14516E-05 34048   0.124E-01    0.474E-02
DAV:  22    -0.175274680992E+03    0.87399E-05   -0.20227E-06 23376   0.446E-02    0.207E-02
DAV:  23    -0.175274677521E+03    0.34710E-05   -0.17868E-06 22464   0.520E-02    0.217E-02
DAV:  24    -0.175274672476E+03    0.50447E-05   -0.11865E-06 21952   0.260E-02    0.833E-03
DAV:  25    -0.175274669614E+03    0.28625E-05   -0.10158E-06 21552   0.272E-02    0.229E-03
DAV:  26    -0.175274668063E+03    0.15510E-05   -0.76374E-07 20976   0.212E-02
   1 F= -.17527467E+03 E0= -.17526125E+03  d E =-.268379E-01  mag=    22.3881

TiIr2, as DFT relaxed it:
Cmmm; a 3.856, b 11.888, c 3.772, α 90.0, β 90.0, γ 90.0
Ti 4i 0.000 0.656 0.000
Ir 2a 0.000 0.000 0.000
Ir 4j 0.000 0.834 0.500
Ir 2c 0.500 0.000 0.500
Ti has 12 neighbours at 2.64–2.96 Å; Ir has 12 neighbours at 2.64–2.84 Å.

The relaxation of TiIr2 on the coarser k-mesh, printed by the script:
step   energy/eV  volume/Å³  force/(eV/Å)  pressure/GPa  cycles
   1  -245.36002     87.294         0.352        -2.725      19
   2   -245.4034     86.347        0.0508         0.368      12
   3  -245.40664     86.468        0.0061        -0.044      15

VASP's OSZICAR for TiIr2, on the final 9×9×6 k-mesh:
       N       E                     dE             d eps       ncg     rms          rms(c)
DAV:   1    -0.245731697994E+03   -0.24573E+03   -0.25801E+00 26128   0.169E+01    0.483E+00
DAV:   2    -0.246144678629E+03   -0.41298E+00   -0.44003E+00 24336   0.218E+01    0.972E+00
DAV:   3    -0.245338862664E+03    0.80582E+00   -0.17343E+00 27128   0.162E+01    0.398E+00
DAV:   4    -0.245398670717E+03   -0.59808E-01   -0.82592E-02 23424   0.163E+00    0.541E+00
DAV:   5    -0.245396768692E+03    0.19020E-02   -0.24347E-02 25792   0.111E+00    0.563E+00
DAV:   6    -0.245397176732E+03   -0.40804E-03   -0.21418E-03 22096   0.291E-01    0.556E+00
DAV:   7    -0.245397415440E+03   -0.23871E-03   -0.49510E-04 24200   0.177E-01    0.578E+00
DAV:   8    -0.245401387212E+03   -0.39718E-02   -0.10499E-02 22984   0.721E-01    0.738E+00
DAV:   9    -0.245400559085E+03    0.82813E-03   -0.17775E-03 25608   0.348E-01    0.742E+00
DAV:  10    -0.245400448746E+03    0.11034E-03   -0.32141E-04 22472   0.133E-01    0.742E+00
DAV:  11    -0.245400578446E+03   -0.12970E-03   -0.42164E-05 26144   0.525E-02    0.746E+00
DAV:  12    -0.245401093251E+03   -0.51481E-03   -0.10049E-04 21042   0.106E-01    0.767E+00
DAV:  13    -0.245402268467E+03   -0.11752E-02   -0.37650E-04 21411   0.198E-01    0.819E+00
DAV:  14    -0.245402061219E+03    0.20725E-03   -0.25673E-05 22152   0.434E-02    0.812E+00
DAV:  15    -0.245401104278E+03    0.95694E-03   -0.16052E-04 21755   0.134E-01    0.769E+00
DAV:  16    -0.245397611634E+03    0.34926E-02   -0.33910E-03 20891   0.618E-01    0.602E+00
DAV:  17    -0.245395407844E+03    0.22038E-02   -0.63260E-03 22435   0.810E-01    0.377E+00
DAV:  18    -0.245395271642E+03    0.13620E-03   -0.97984E-04 26088   0.250E-01    0.309E+00
DAV:  19    -0.245395226739E+03    0.44903E-04   -0.30859E-05 23050   0.471E-02    0.287E+00
DAV:  20    -0.245395125630E+03    0.10111E-03   -0.31986E-05 22736   0.365E-02    0.264E+00
DAV:  21    -0.245394846343E+03    0.27929E-03   -0.45448E-04 21506   0.134E-01    0.166E+00
DAV:  22    -0.245394794413E+03    0.51930E-04   -0.23283E-04 24008   0.913E-02    0.984E-01
DAV:  23    -0.245394804385E+03   -0.99722E-05   -0.10327E-05 17832   0.292E-02    0.853E-01
DAV:  24    -0.245394800392E+03    0.39933E-05   -0.15224E-05 19599   0.303E-02    0.853E-01
DAV:  25    -0.245394779500E+03    0.20892E-04   -0.41145E-05 21800   0.420E-02    0.494E-01
DAV:  26    -0.245394769823E+03    0.96773E-05   -0.16032E-05 20966   0.279E-02    0.267E-01
DAV:  27    -0.245394765959E+03    0.38640E-05   -0.13863E-06  8809   0.186E-02    0.109E-01
DAV:  28    -0.245394764618E+03    0.13409E-05   -0.26379E-06  9918   0.254E-02
   1 F= -.24539476E+03 E0= -.24538725E+03  d E =-.150389E-01
